# Inelastic neutron scattering: Li20Zr2Ti, polymorph S6

Li20Zr2Ti is treated as an alloy, with no charges.

Inelastic neutron scattering of polymorph S6: peaks of a powder's coherent one-phonon spectrum at 20 K, from the learned potential's phonons, averaged over Q from 2 to 10 1/Å
A peak is a bin, 0.53 meV wide, that stands over three combined standard errors above the dip between it and any higher one. The search starts after the first bin that lies wholly above 0.1 THz, and at most the ten highest are listed.
| Energy (meV) | THz | S (fm² per meV and atom) | Standard error of S over ten batches of directions |
| --- | --- | --- | --- |
| 7.7 | 1.87 | 0.0746 | ±0.0029 |
| 11.5 | 2.77 | 0.0482 | ±0.0019 |
| 14.7 | 3.55 | 0.0474 | ±0.0015 |
| 20.0 | 4.83 | 0.0496 | ±0.0019 |
| 28.0 | 6.77 | 0.0364 | ±0.0008 |
| 33.3 | 8.06 | 0.0220 | ±0.0006 |
| 38.1 | 9.22 | 0.0408 | ±0.0017 |

Limits and warnings
The bars cover the sampling alone. Incoherent scattering, absorption, scattering by several phonons and the modes' widths are left out, as is which Q and E an instrument can reach.
In S6 40% of the rms force at 600 K isn't harmonic, so its values at that temperature and above are rough.

Wall time and hardware
The phonons, the pair distributions and the neutron spectra together, in the learned potential, for S6 (23 atoms in the cell): 68 s on one H100 and 20 CPU cores, both shared with up to five other calculations.
